# A search for the first reaction for S1: Cr2Se2O7

Its self-consistent runs, the preliminary ones and those for corrections included. Energies and band edges depend on the cutoff and k-points, and different programs and functionals share no zero
| Program | Functional | Cutoff (eV) | Cell | Å³/atom | k-points | Energy (eV) | Pressure (GPa) | Largest force (eV/Å) |
| --- | --- | --- | --- | --- | --- | --- | --- | --- |
| VASP | r2scan+rvv10 (spin) | 500 | Cr4O6 | 9.773 | 13 | −125.14555 |  | 0.0436 |
| VASP | r2scan+rvv10 (spin) | 600 | Cr4O6 | 9.686 | 10 | −125.20748 | 0.102 | 0.0005 |
| VASP | r2scan+rvv10 | 500 | Cr4O6 | 9.686 | 13 | −117.00098 |  | 1.2994 |
| VASP | r2scan+rvv10 (spin) | 500 | Cr4O6 | 9.686 | 13 | −125.14691 |  | 0.0029 |
| VASP | r2scan+rvv10 (spin) | 500 | Cr4O6 | 9.686 | 13 | −125.13954 |  | 0.4577 |
| VASP | r2scan+rvv10 (spin) | 500 | Cr4O6 | 9.686 | 13 | −125.25606 |  | 0.2017 |
| VASP | r2scan+rvv10 (spin) | 500 | Cr4O6 | 9.686 | 13 | −125.39213 |  | 0.3998 |
| VASP | r2scan+rvv10 (spin) | 500 | Cr8O12 | 9.686 | 16 | −250.62409 |  | 0.5019 |
| VASP | r2scan+rvv10 (spin) | 600 | Cr4O6 | 9.569 | 10 | −125.51719 | 0.011 | 0.0075 |
| VASP | r2scan+rvv10 (spin) | 600 | Cr8O12 | 9.587 | 8 | −250.88161 | 0.012 | 0.0080 |
| VASP | r2scan+rvv10 (spin) | 500 | Cr4Se6O18 | 14.634 | 6 | −293.92446 |  | 0.1885 |
| VASP | r2scan+rvv10 (spin) | 600 | Cr4Se6O18 | 13.552 | 4 | −294.27061 | 0.061 | 0.0071 |
| VASP | r2scan+rvv10 | 500 | Cr4Se6O18 | 13.552 | 6 | −284.11937 |  | 0.8882 |
| VASP | r2scan+rvv10 (spin) | 500 | Cr4Se6O18 | 13.552 | 6 | −294.22178 |  | 0.0222 |
| VASP | r2scan+rvv10 (spin) | 500 | Cr4Se6O18 | 13.552 | 6 | −294.27627 |  | 0.1944 |
| VASP | r2scan+rvv10 (spin) | 500 | Cr4Se6O18 | 13.552 | 6 | −294.22489 |  | 0.0254 |
| VASP | r2scan+rvv10 (spin) | 500 | Cr4Se6O18 | 13.552 | 6 | −294.30361 |  | 0.1927 |
| VASP | r2scan+rvv10 (spin) | 600 | Cr4Se6O18 | 13.552 | 12 | −294.35351 | −0.113 | 0.1761 |
| VASP | r2scan+rvv10 (spin) | 500 | Cr2O4 | 9.446 | 15 | −69.44684 |  | 0.5802 |
| VASP | r2scan+rvv10 (spin) | 600 | Cr2O4 | 9.347 | 24 | −69.55404 | 0.159 | 0.0104 |
| VASP | r2scan+rvv10 | 500 | Cr2O4 | 9.347 | 36 | −67.06453 |  | 0.4733 |
| VASP | r2scan+rvv10 (spin) | 500 | Cr2O4 | 9.347 | 36 | −69.50842 |  | 0.0402 |
| VASP | r2scan+rvv10 (spin) | 500 | Cr2O4 | 9.347 | 36 | −69.07031 |  | 0.0189 |
| VASP | r2scan+rvv10 (spin) | 500 | Cr4O8 | 9.347 | 27 | −138.33828 |  | 0.5509 |
| VASP | r2scan+rvv10 (spin) | 500 | Cr2O4 | 9.347 | 36 | −69.50250 |  | 0.0164 |
| VASP | r2scan+rvv10 (spin) | 500 | Cr4O8 | 9.347 | 28 | −138.38355 |  | 0.1858 |
| VASP | r2scan+rvv10 (spin) | 500 | Cr4O8 | 9.347 | 20 | −138.32255 |  | 0.5496 |
| VASP | r2scan+rvv10 (spin) | 500 | Cr2O4 | 10.667 | 33 | −68.79815 |  | 0.2760 |
| VASP | r2scan+rvv10 (spin) | 500 | Cr2O4 | 10.667 | 33 | −68.33418 |  | 0.6252 |
| VASP | r2scan+rvv10 (spin) | 500 | Cr4O8 | 10.667 | 18 | −136.88034 |  | 0.5672 |
| VASP | r2scan+rvv10 (spin) | 600 | Cr4O8 | 9.329 | 15 | −138.52762 | 0.013 | 0.0085 |
| VASP | r2scan+rvv10 (spin) | 600 | Cr2O4 | 9.347 | 90 | −69.55144 | 0.165 | 0.0389 |
| VASP | r2scan+rvv10 (spin) | 600 | Cr4O8 | 9.329 | 50 | −138.52613 | 0.019 | 0.0126 |
| VASP | r2scan+rvv10 (spin) | 500 | Pt1Se2 | 22.392 | 17 | −80.69981 |  | 0.0321 |
| VASP | r2scan+rvv10 | 600 | Pt1Se2 | 21.249 | 17 | −80.72597 | −0.067 | 0.0089 |
| VASP | r2scan+rvv10 | 600 | Pt1Se2 | 21.249 | 50 | −80.71910 | 0.050 | 0.0303 |
| VASP | r2scan+rvv10 (spin) | 500 | Pt1Se2 | 21.249 | 56 | −80.71168 |  | 0.0290 |
| VASP | r2scan+rvv10 | 500 | Pt1Se2 | 21.249 | 56 | −80.71168 |  | 0.0294 |
| VASP | r2scan+rvv10 | 600 | Pt1Se2 | 21.249 | 208 | −80.71868 | 0.052 | 0.0250 |
| VASP | r2scan+rvv10 (spin) | 500 | Pt4Se8O24 | 14.170 | 4 | −483.08082 |  | 0.3518 |
| VASP | r2scan+rvv10 | 600 | Pt4Se8O24 | 13.680 | 4 | −483.24499 | −0.011 | 0.0096 |
| VASP | r2scan+rvv10 | 600 | Pt4Se8O24 | 13.680 | 8 | −483.25003 | −0.001 | 0.0107 |
| VASP | r2scan+rvv10 (spin) | 500 | Cr2O4 | 9.441 | 15 | −69.49959 |  | 0.0066 |
| VASP | r2scan+rvv10 (spin) | 600 | Cr2O4 | 9.351 | 24 | −69.55397 | 0.070 | 0.0089 |
| VASP | r2scan+rvv10 | 500 | Cr2O4 | 9.351 | 36 | −67.06225 |  | 0.4787 |
| VASP | r2scan+rvv10 (spin) | 500 | Cr2O4 | 9.351 | 36 | −69.50835 |  | 0.0331 |
| VASP | r2scan+rvv10 (spin) | 500 | Cr2O4 | 9.351 | 36 | −69.07006 |  | 0.0234 |
| VASP | r2scan+rvv10 (spin) | 500 | Cr4O8 | 9.351 | 18 | −138.33702 |  | 0.5544 |
| VASP | r2scan+rvv10 (spin) | 500 | Cr2O4 | 9.351 | 36 | −69.50260 |  | 0.0087 |
| VASP | r2scan+rvv10 (spin) | 500 | Cr4O8 | 9.351 | 28 | −138.38333 |  | 0.1787 |
| VASP | r2scan+rvv10 (spin) | 500 | Cr4O8 | 9.351 | 20 | −138.32241 |  | 0.5362 |
| VASP | r2scan+rvv10 (spin) | 500 | Cr2O4 | 10.671 | 33 | −68.79477 |  | 0.2729 |
| VASP | r2scan+rvv10 (spin) | 500 | Cr2O4 | 10.671 | 33 | −68.33126 |  | 0.6326 |
| VASP | r2scan+rvv10 (spin) | 500 | Cr4O8 | 10.671 | 18 | −136.87305 |  | 0.5642 |
| VASP | r2scan+rvv10 (spin) | 600 | Cr2O4 | 9.351 | 90 | −69.55148 | 0.059 | 0.0321 |
| VASP | r2scan+rvv10 (spin) | 500 | Cr2O4 | 9.461 | 24 | −69.47463 |  | 0.1283 |
| VASP | r2scan+rvv10 (spin) | 600 | Cr2O4 | 9.354 | 35 | −69.55399 | −0.039 | 0.0063 |
| VASP | r2scan+rvv10 | 500 | Cr2O4 | 9.354 | 54 | −67.06571 |  | 0.4992 |
| VASP | r2scan+rvv10 (spin) | 500 | Cr2O4 | 9.354 | 54 | −69.51106 |  | 0.0340 |
| VASP | r2scan+rvv10 (spin) | 500 | Cr2O4 | 9.354 | 54 | −69.06635 |  | 0.0327 |
| VASP | r2scan+rvv10 (spin) | 500 | Cr4O8 | 9.354 | 27 | −138.34040 |  | 0.5396 |
| VASP | r2scan+rvv10 (spin) | 500 | Cr2O4 | 9.354 | 54 | −69.50243 |  | 0.0241 |
| VASP | r2scan+rvv10 (spin) | 500 | Cr4O8 | 9.354 | 35 | −138.38246 |  | 0.1920 |
| VASP | r2scan+rvv10 (spin) | 500 | Cr2O4 | 9.354 | 56 | −69.50778 |  | 0.0486 |
| VASP | r2scan+rvv10 (spin) | 500 | Cr4O8 | 9.354 | 30 | −138.32632 |  | 0.5344 |
| VASP | r2scan+rvv10 (spin) | 500 | Cr2O4 | 10.674 | 48 | −68.79099 |  | 0.2787 |
| VASP | r2scan+rvv10 (spin) | 500 | Cr2O4 | 10.674 | 48 | −68.32616 |  | 0.6172 |
| VASP | r2scan+rvv10 (spin) | 500 | Cr4O8 | 10.674 | 26 | −136.86800 |  | 0.5656 |
| VASP | r2scan+rvv10 (spin) | 600 | Cr4O8 | 9.326 | 20 | −138.52359 | 0.123 | 0.0120 |
| VASP | r2scan+rvv10 (spin) | 600 | Cr2O4 | 9.354 | 144 | −69.55137 | −0.036 | 0.0465 |
| VASP | r2scan+rvv10 (spin) | 600 | Cr4O8 | 9.326 | 80 | −138.52582 | 0.092 | 0.0137 |
| VASP | r2scan+rvv10 (spin) | 500 | Cr2O8Pt2 | 10.185 | 9 | −198.72006 |  | 0.2060 |
| VASP | r2scan+rvv10 (spin) | 600 | Cr2O8Pt2 | 10.117 | 13 | −198.76978 | 0.004 | 0.0124 |
| VASP | r2scan+rvv10 | 500 | Cr2O8Pt2 | 10.117 | 18 | −196.27852 |  | 0.9769 |
| VASP | r2scan+rvv10 (spin) | 500 | Cr2O8Pt2 | 10.117 | 18 | −198.72762 |  | 0.0199 |
| VASP | r2scan+rvv10 (spin) | 500 | Cr2O8Pt2 | 10.117 | 18 | −198.72762 |  | 0.0241 |
| VASP | r2scan+rvv10 (spin) | 500 | Cr2O8Pt2 | 10.117 | 18 | −198.51277 |  | 0.1053 |
| VASP | r2scan+rvv10 (spin) | 500 | Cr2O8Pt2 | 10.117 | 18 | −198.51277 |  | 0.1051 |
| VASP | r2scan+rvv10 (spin) | 500 | Cr4O16Pt4 | 10.117 | 18 | −397.21842 |  | 0.2869 |
| VASP | r2scan+rvv10 (spin) | 500 | Cr2O8Pt2 | 10.117 | 17 | −198.72324 |  | 0.0121 |
| VASP | r2scan+rvv10 (spin) | 500 | Cr2O8Pt2 | 11.545 | 18 | −197.15718 |  | 0.6037 |
| VASP | r2scan+rvv10 (spin) | 500 | Cr2O8Pt2 | 11.545 | 18 | −196.95766 |  | 0.7320 |
| VASP | r2scan+rvv10 (spin) | 500 | Cr2O8Pt2 | 11.545 | 18 | −196.95769 |  | 0.7336 |
| VASP | r2scan+rvv10 (spin) | 500 | Cr2O8Pt2 | 11.545 | 18 | −197.15717 |  | 0.6063 |
| VASP | r2scan+rvv10 (spin) | 600 | Cr2O8Pt2 | 10.117 | 59 | −198.77872 | −0.005 | 0.0171 |
